# More states and competing phases in DFT: AlCrGaAgBr8O

DFT here is VASP in r²SCAN+rVV10.

S114, as DFT relaxed it:
P1; a 7.064, b 9.822, c 10.733, α 77.9, β 89.5, γ 88.7
Al 0.169 0.345 0.349
Al 0.641 0.088 0.006
Cr 0.784 0.826 0.179
Cr 0.173 0.695 0.303
Ga 0.313 0.514 0.556
Ga 0.825 0.864 0.852
Ag 0.103 0.151 0.704
Ag 0.663 0.430 0.139
Br 0.660 0.667 0.845
Br 0.327 0.765 0.489
Br 0.314 0.161 0.490
Br 0.837 0.276 0.979
Br 0.095 0.941 0.193
Br 0.852 0.706 0.405
Br 0.850 0.299 0.359
Br 0.076 0.443 0.704
Br 0.150 0.845 0.822
Br 0.984 0.632 0.122
Br 0.596 0.023 0.234
Br 0.601 0.425 0.620
Br 0.740 0.062 0.694
Br 0.293 0.342 0.150
Br 0.357 0.151 0.912
Br 0.481 0.689 0.171
O 0.752 0.927 0.001
O 0.223 0.502 0.393
Al has 4 Br/O at 1.76–2.41 Å; Cr has 6 Br/O at 1.96–2.59 Å; Ga has 4 Br/O at 1.89–2.43 Å; Ag has 5 Br at 2.72–3.03 Å.

The relaxation of S114 on the coarser k-mesh, printed by the script:
step   energy/eV  volume/Å³  force/(eV/Å)  pressure/GPa  cycles
   1  -356.25104    724.303        0.2329         0.599      35
   2  -356.24935    738.873        0.2238         0.325      17
   3  -356.27392    729.613         0.057         0.017      15
   4  -356.27588    728.711        0.0793         -0.04      13
   5  -356.27771    727.946        0.0146        -0.016      14

VASP's OSZICAR for S114, on the final 4×3×2 k-mesh:
       N       E                     dE             d eps       ncg     rms          rms(c)
DAV:   1     0.323218285263E+04    0.32322E+04   -0.10377E+05  8928   0.167E+03
DAV:   2     0.234826104762E+03   -0.29974E+04   -0.28336E+04 11952   0.711E+02
DAV:   3    -0.348865975453E+03   -0.58369E+03   -0.55421E+03 15256   0.358E+02
DAV:   4    -0.424785352711E+03   -0.75919E+02   -0.72981E+02 15952   0.151E+02
DAV:   5    -0.432197012062E+03   -0.74117E+01   -0.71515E+01 16040   0.535E+01
DAV:   6    -0.433367003466E+03   -0.11700E+01   -0.11331E+01 16032   0.165E+01    0.341E+01
DAV:   7    -0.355866409874E+03    0.77501E+02   -0.66752E+01 14688   0.748E+01    0.154E+01
DAV:   8    -0.356114993150E+03   -0.24858E+00   -0.14583E+01 15488   0.221E+01    0.122E+01
DAV:   9    -0.356164323656E+03   -0.49331E-01   -0.23082E+00 15832   0.111E+01    0.801E+00
DAV:  10    -0.356181086900E+03   -0.16763E-01   -0.14547E+00 15216   0.911E+00    0.344E+00
DAV:  11    -0.356294423798E+03   -0.11334E+00   -0.60326E-01 14928   0.516E+00    0.170E+00
DAV:  12    -0.356297894403E+03   -0.34706E-02   -0.10319E-01 16048   0.258E+00    0.159E+00
DAV:  13    -0.356299173539E+03   -0.12791E-02   -0.11633E-02 16088   0.626E-01    0.199E+00
DAV:  14    -0.356294190462E+03    0.49831E-02   -0.20666E-02 14232   0.213E+00    0.138E+00
DAV:  15    -0.356297960411E+03   -0.37699E-02   -0.52910E-02 15976   0.151E+00    0.114E+00
DAV:  16    -0.356296703318E+03    0.12571E-02   -0.10151E-02 15048   0.825E-01    0.131E+00
DAV:  17    -0.356295829469E+03    0.87385E-03   -0.92686E-03 15008   0.913E-01    0.126E+00
DAV:  18    -0.356296062657E+03   -0.23319E-03   -0.33579E-03 15664   0.315E-01    0.115E+00
DAV:  19    -0.356296045087E+03    0.17570E-04   -0.55757E-04 14984   0.110E-01    0.112E+00
DAV:  20    -0.356295533667E+03    0.51142E-03   -0.56460E-04 12800   0.314E-01    0.880E-01
DAV:  21    -0.356295368251E+03    0.16542E-03   -0.87666E-04 14968   0.133E-01    0.712E-01
DAV:  22    -0.356295283405E+03    0.84846E-04   -0.19743E-04 13864   0.115E-01    0.644E-01
DAV:  23    -0.356295168007E+03    0.11540E-03   -0.11804E-04 11552   0.671E-02    0.528E-01
DAV:  24    -0.356295074107E+03    0.93900E-04   -0.47508E-05  9056   0.475E-02    0.429E-01
DAV:  25    -0.356294891904E+03    0.18220E-03   -0.41794E-05  8480   0.455E-02    0.242E-01
DAV:  26    -0.356294816938E+03    0.74966E-04   -0.33102E-05  8856   0.447E-02    0.164E-01
DAV:  27    -0.356294818463E+03   -0.15257E-05   -0.11557E-05  7712   0.367E-02
   1 F= -.35629482E+03 E0= -.35629482E+03  d E =-.875794E-27  mag=     6.0000

Al2CrAgBr8O, as DFT relaxed it:
P1; a 10.502, b 12.554, c 12.606, α 76.1, β 81.9, γ 82.1
Al 0.696 0.983 0.190
Al 0.144 0.640 0.104
Al 0.408 0.092 0.121
Al 0.926 0.193 0.495
Al 0.182 0.499 0.685
Al 0.623 0.150 0.592
Al 0.884 0.607 0.653
Al 0.441 0.679 0.995
Cr 0.469 0.845 0.195
Cr 0.211 0.696 0.856
Cr 0.952 0.359 0.707
Cr 0.710 0.196 0.349
Ag 0.720 0.198 0.919
Ag 0.437 0.390 0.203
Ag 0.181 0.712 0.396
Ag 0.927 0.909 0.719
Br 0.005 0.360 0.498
Br 0.363 0.848 0.380
Br 0.663 0.203 0.160
Br 0.499 0.127 0.457
Br 0.882 0.174 0.719
Br 0.270 0.962 0.109
Br 0.120 0.889 0.847
Br 0.283 0.491 0.845
Br 0.937 0.241 0.291
Br 0.300 0.197 0.236
Br 0.833 0.992 0.028
Br 0.175 0.470 0.220
Br 0.058 0.028 0.523
Br 0.462 0.190 0.945
Br 0.050 0.768 0.201
Br 0.687 0.779 0.253
Br 0.559 0.829 0.995
Br 0.885 0.347 0.903
Br 0.155 0.713 0.666
Br 0.005 0.628 0.976
Br 0.411 0.657 0.210
Br 0.738 0.479 0.657
Br 0.618 0.388 0.334
Br 0.789 0.990 0.350
Br 0.436 0.740 0.791
Br 0.797 0.711 0.776
Br 0.299 0.515 0.512
Br 0.659 0.984 0.713
Br 0.560 0.507 0.005
Br 0.918 0.711 0.477
Br 0.524 0.290 0.666
Br 0.179 0.291 0.733
O 0.531 0.992 0.173
O 0.273 0.676 0.002
O 0.013 0.505 0.686
O 0.761 0.180 0.498
Al has 4 or 5 Br/O at 1.75–2.68 Å (uncounted ones from 2.75); Cr has 6 Br/O at 1.97–2.62 Å; Ag has 4 or 5 Br at 2.67–3.19 Å (uncounted ones from 3.24).

The relaxation of Al2CrAgBr8O on the coarser k-mesh, printed by the script:
step   energy/eV  volume/Å³  force/(eV/Å)  pressure/GPa  cycles
   1  -701.34282   1579.414        0.1543         0.495      20
   2  -701.33547     1611.2        0.1492         0.266      17
   3  -701.37765   1587.998        0.0214         0.027      13

VASP's OSZICAR for Al2CrAgBr8O, on the final 3×2×2 k-mesh:
       N       E                     dE             d eps       ncg     rms          rms(c)
DAV:   1     0.560575966886E+04    0.56058E+04   -0.18124E+05  9144   0.156E+03
DAV:   2     0.420319836738E+03   -0.51854E+04   -0.48907E+04 12672   0.654E+02
DAV:   3    -0.651534549224E+03   -0.10719E+04   -0.10180E+04 16572   0.367E+02
DAV:   4    -0.816406191085E+03   -0.16487E+03   -0.15721E+03 16896   0.189E+02
DAV:   5    -0.840941137288E+03   -0.24535E+02   -0.23579E+02 16860   0.780E+01
DAV:   6    -0.846101881083E+03   -0.51607E+01   -0.49741E+01 16896   0.322E+01    0.442E+01
DAV:   7    -0.702267756183E+03    0.14383E+03   -0.13355E+02 15216   0.723E+01    0.216E+01
DAV:   8    -0.700818633355E+03    0.14491E+01   -0.36149E+01 16512   0.314E+01    0.168E+01
DAV:   9    -0.701157397891E+03   -0.33876E+00   -0.52813E+00 16176   0.166E+01    0.118E+01
DAV:  10    -0.701180699567E+03   -0.23302E-01   -0.34827E+00 16032   0.897E+00    0.536E+00
DAV:  11    -0.701436036736E+03   -0.25534E+00   -0.12514E+00 16560   0.501E+00    0.249E+00
DAV:  12    -0.701416964834E+03    0.19072E-01   -0.17413E-01 16428   0.411E+00    0.149E+00
DAV:  13    -0.701424258096E+03   -0.72933E-02   -0.33105E-02 15912   0.107E+00    0.825E-01
DAV:  14    -0.701422282129E+03    0.19760E-02   -0.28373E-02 16116   0.125E+00    0.251E-01
DAV:  15    -0.701424832208E+03   -0.25501E-02   -0.21105E-02 16488   0.612E-01    0.216E-01
DAV:  16    -0.701424137318E+03    0.69489E-03   -0.10446E-03 13464   0.369E-01    0.123E-01
DAV:  17    -0.701424321828E+03   -0.18451E-03   -0.25886E-03 15324   0.292E-01    0.553E-02
DAV:  18    -0.701424366229E+03   -0.44401E-04   -0.27622E-04 14448   0.166E-01    0.384E-02
DAV:  19    -0.701424423738E+03   -0.57509E-04   -0.13997E-04 12432   0.679E-02    0.953E-03
DAV:  20    -0.701424437348E+03   -0.13609E-04   -0.41577E-05  8064   0.354E-02
   1 F= -.70142444E+03 E0= -.70142444E+03  d E =-.362374E-32  mag=    12.0000

CrGa2AgBr8O, as DFT relaxed it:
P1; a 9.168, b 12.543, c 15.034, α 100.8, β 100.1, γ 110.7
Cr 0.571 0.080 0.655
Cr 0.432 0.311 0.670
Cr 0.072 0.080 0.155
Cr 0.932 0.310 0.170
Ga 0.252 0.378 0.068
Ga 0.986 0.949 0.303
Ga 0.684 0.978 0.186
Ga 0.198 0.559 0.233
Ga 0.750 0.378 0.567
Ga 0.486 0.949 0.803
Ga 0.183 0.978 0.686
Ga 0.699 0.559 0.733
Ag 0.287 0.909 0.000
Ag 0.955 0.495 0.980
Ag 0.786 0.909 0.500
Ag 0.454 0.496 0.480
Br 0.493 0.538 0.106
Br 0.490 0.078 0.937
Br 0.181 0.174 0.711
Br 0.879 0.751 0.287
Br 0.480 0.489 0.805
Br 0.896 0.136 0.045
Br 0.750 0.026 0.772
Br 0.105 0.348 0.915
Br 0.310 0.213 0.100
Br 0.758 0.371 0.065
Br 0.617 0.259 0.782
Br 0.018 0.898 0.034
Br 0.536 0.844 0.040
Br 0.937 0.616 0.850
Br 0.166 0.685 0.143
Br 0.571 0.908 0.299
Br 0.991 0.538 0.605
Br 0.989 0.079 0.437
Br 0.681 0.173 0.211
Br 0.379 0.751 0.787
Br 0.980 0.488 0.305
Br 0.395 0.136 0.545
Br 0.250 0.026 0.273
Br 0.602 0.348 0.415
Br 0.809 0.213 0.599
Br 0.257 0.371 0.566
Br 0.118 0.259 0.283
Br 0.516 0.898 0.533
Br 0.035 0.844 0.540
Br 0.437 0.616 0.350
Br 0.666 0.685 0.643
Br 0.071 0.908 0.800
O 0.894 0.991 0.201
O 0.129 0.412 0.147
O 0.394 0.991 0.701
O 0.628 0.412 0.646
Cr has 6 Br/O at 1.94–2.61 Å; Ga has 4 Br/O at 1.85–2.43 Å; Ag has 3 or 4 Br at 2.57–2.89 Å.

The relaxation of CrGa2AgBr8O on the coarser k-mesh, printed by the script:
step   energy/eV  volume/Å³  force/(eV/Å)  pressure/GPa  cycles
   1  -721.90266   1528.654        0.1749         0.548      30
   2  -721.89596   1559.424        0.1689         0.349      15
   3  -721.94855   1533.551        0.0268         0.025      14

VASP's OSZICAR for CrGa2AgBr8O, on the final 3×2×2 k-mesh:
       N       E                     dE             d eps       ncg     rms          rms(c)
DAV:   1     0.711890654233E+04    0.71189E+04   -0.22963E+05 10272   0.180E+03
DAV:   2     0.521145572908E+03   -0.65978E+04   -0.62865E+04 12864   0.688E+02
DAV:   3    -0.675264185433E+03   -0.11964E+04   -0.11429E+04 17976   0.396E+02
DAV:   4    -0.855258006665E+03   -0.17999E+03   -0.17284E+03 19200   0.196E+02
DAV:   5    -0.879420761504E+03   -0.24163E+02   -0.23087E+02 19200   0.832E+01
DAV:   6    -0.884210194629E+03   -0.47894E+01   -0.45899E+01 19200   0.298E+01    0.565E+01
DAV:   7    -0.720703187695E+03    0.16351E+03   -0.22031E+02 17076   0.860E+01    0.263E+01
DAV:   8    -0.720901296962E+03   -0.19811E+00   -0.31150E+01 18756   0.409E+01    0.190E+01
DAV:   9    -0.721667832055E+03   -0.76654E+00   -0.71285E+00 19020   0.133E+01    0.133E+01
DAV:  10    -0.721732513980E+03   -0.64682E-01   -0.25307E+00 18576   0.868E+00    0.793E+00
DAV:  11    -0.721857020335E+03   -0.12451E+00   -0.18673E+00 18084   0.927E+00    0.271E+00
DAV:  12    -0.721989665212E+03   -0.13264E+00   -0.93006E-01 17784   0.494E+00    0.239E+00
DAV:  13    -0.722001674443E+03   -0.12009E-01   -0.98954E-02 19200   0.168E+00    0.319E+00
DAV:  14    -0.721981958612E+03    0.19716E-01   -0.48138E-02 16104   0.202E+00    0.312E+00
DAV:  15    -0.721982159066E+03   -0.20045E-03   -0.89258E-02 17148   0.200E+00    0.275E+00
DAV:  16    -0.721982235935E+03   -0.76870E-04   -0.23098E-02 18468   0.983E-01    0.285E+00
DAV:  17    -0.721983044600E+03   -0.80866E-03   -0.94620E-03 19044   0.398E-01    0.306E+00
DAV:  18    -0.721983326148E+03   -0.28155E-03   -0.32773E-03 18024   0.319E-01    0.339E+00
DAV:  19    -0.721982941727E+03    0.38442E-03   -0.48473E-03 17328   0.530E-01    0.246E+00
DAV:  20    -0.721982751386E+03    0.19034E-03   -0.50146E-03 17136   0.260E-01    0.208E+00
DAV:  21    -0.721982730532E+03    0.20854E-04   -0.18111E-03 17856   0.166E-01    0.222E+00
DAV:  22    -0.721982915192E+03   -0.18466E-03   -0.74567E-04 16764   0.115E-01    0.241E+00
DAV:  23    -0.721981595295E+03    0.13199E-02   -0.13363E-03 16104   0.257E-01    0.194E+00
DAV:  24    -0.721980448590E+03    0.11467E-02   -0.10439E-03 15564   0.193E-01    0.145E+00
DAV:  25    -0.721980326452E+03    0.12214E-03   -0.54792E-04 17628   0.826E-02    0.145E+00
DAV:  26    -0.721980367466E+03   -0.41014E-04   -0.17342E-04 11040   0.685E-02    0.151E+00
DAV:  27    -0.721980396326E+03   -0.28860E-04   -0.86297E-05  9300   0.462E-02    0.157E+00
DAV:  28    -0.721980016856E+03    0.37947E-03   -0.73390E-05  9120   0.655E-02    0.143E+00
DAV:  29    -0.721979447092E+03    0.56976E-03   -0.30993E-04 15468   0.899E-02    0.124E+00
DAV:  30    -0.721978961655E+03    0.48544E-03   -0.26828E-04 16356   0.101E-01    0.106E+00
DAV:  31    -0.721978618443E+03    0.34321E-03   -0.13768E-04 11676   0.783E-02    0.930E-01
DAV:  32    -0.721978156023E+03    0.46242E-03   -0.21459E-04 14568   0.949E-02    0.742E-01
DAV:  33    -0.721977735231E+03    0.42079E-03   -0.16978E-04 11880   0.955E-02    0.551E-01
DAV:  34    -0.721977558119E+03    0.17711E-03   -0.16937E-04 14640   0.522E-02    0.470E-01
DAV:  35    -0.721977514618E+03    0.43501E-04   -0.13069E-05  7920   0.343E-02    0.446E-01
DAV:  36    -0.721977419043E+03    0.95575E-04   -0.71862E-06  7788   0.308E-02    0.387E-01
DAV:  37    -0.721977183015E+03    0.23603E-03   -0.72706E-06  7752   0.363E-02    0.250E-01
DAV:  38    -0.721977095685E+03    0.87330E-04   -0.60499E-06  7680   0.240E-02    0.196E-01
DAV:  39    -0.721977026466E+03    0.69219E-04   -0.48703E-06  7680   0.249E-02    0.155E-01
DAV:  40    -0.721976954196E+03    0.72270E-04   -0.46357E-06  7680   0.207E-02    0.112E-01
DAV:  41    -0.721976862553E+03    0.91644E-04   -0.49082E-06  7680   0.265E-02    0.570E-02
DAV:  42    -0.721976807198E+03    0.55354E-04   -0.66388E-06  7680   0.211E-02    0.238E-02
DAV:  43    -0.721976769236E+03    0.37962E-04   -0.59344E-06  7680   0.291E-02    0.330E-03
DAV:  44    -0.721976745415E+03    0.23821E-04   -0.65792E-06  7680   0.195E-02    0.119E-02
DAV:  45    -0.721976745001E+03    0.41349E-06   -0.54343E-06  7680   0.270E-02
   1 F= -.72197675E+03 E0= -.72197675E+03  d E =-.465705E-58  mag=    12.0000

GaBrO, as DFT relaxed it:
Pca21; a 5.719, b 8.737, c 5.097, α 90.0, β 90.0, γ 90.0
Ga 4a 0.085 0.099 0.989
Br 4a 0.993 0.341 0.099
O 4a 0.372 0.040 0.141
Ga has 4 Br/O at 1.86–2.25 Å.

The relaxation of GaBrO on the coarser k-mesh, printed by the script:
step   energy/eV  volume/Å³  force/(eV/Å)  pressure/GPa  cycles
   1  -138.13593    268.083        0.1621        -0.542      28
   2  -138.16019    262.746        0.1882         -0.25      13
   3  -138.18257    255.954        0.1167        -0.067      11
   4  -138.18543    254.097        0.0241        -0.003      12
   5  -138.18562    254.668        0.0064        -0.013      12

VASP's OSZICAR for GaBrO, on the final 5×4×3 k-mesh:
       N       E                     dE             d eps       ncg     rms          rms(c)
DAV:   1    -0.138313927556E+03   -0.13831E+03   -0.38330E+00  4072   0.204E+01    0.356E+00
DAV:   2    -0.138182125915E+03    0.13180E+00   -0.61171E-01  4296   0.110E+01    0.291E+00
DAV:   3    -0.138190022255E+03   -0.78963E-02   -0.15212E-01  4608   0.220E+00    0.252E+00
DAV:   4    -0.138204707656E+03   -0.14685E-01   -0.14392E-01  4816   0.359E+00    0.125E+00
DAV:   5    -0.138187661186E+03    0.17046E-01   -0.42255E-02  4416   0.235E+00    0.392E-01
DAV:   6    -0.138186944275E+03    0.71691E-03   -0.24433E-02  4136   0.103E+00    0.601E-01
DAV:   7    -0.138187413107E+03   -0.46883E-03   -0.21094E-03  4192   0.247E-01    0.922E-01
DAV:   8    -0.138187214376E+03    0.19873E-03   -0.85728E-04  4888   0.314E-01    0.912E-01
DAV:   9    -0.138186818413E+03    0.39596E-03   -0.26662E-04  4304   0.131E-01    0.620E-01
DAV:  10    -0.138186835864E+03   -0.17452E-04   -0.64347E-05  4352   0.602E-02    0.620E-01
DAV:  11    -0.138186619302E+03    0.21656E-03   -0.76540E-06  2768   0.178E-02    0.444E-01
DAV:  12    -0.138186509850E+03    0.10945E-03   -0.30149E-06  2528   0.215E-02    0.346E-01
DAV:  13    -0.138186290182E+03    0.21967E-03   -0.48821E-06  2536   0.215E-02    0.171E-01
DAV:  14    -0.138186191731E+03    0.98452E-04   -0.36694E-06  2376   0.121E-02    0.860E-02
DAV:  15    -0.138186127516E+03    0.64215E-04   -0.12430E-06  2264   0.107E-02    0.289E-02
DAV:  16    -0.138186097386E+03    0.30130E-04   -0.61137E-07  2224   0.681E-03    0.384E-03
DAV:  17    -0.138186097340E+03    0.46166E-07   -0.28678E-07  2184   0.505E-03
   1 F= -.13818610E+03 E0= -.13818610E+03  d E =-.260777E-20

Ga2O3, as DFT relaxed it:
C2/m; a 12.222, b 3.039, c 5.808, α 90.0, β 103.8, γ 90.0
Ga 4i 0.341 0.000 0.686
Ga 4i 0.409 0.500 0.205
O 4i 0.004 0.500 0.745
O 4i 0.327 0.500 0.438
O 4i 0.166 0.000 0.109
Ga has 4 or 6 O at 1.83–2.07 Å.

The relaxation of Ga2O3 on the coarser k-mesh, printed by the script:
step  energy/eV  volume/Å³  force/(eV/Å)  pressure/GPa  cycles
   1  -99.74777     105.05        0.0953        -0.408      17
   2  -99.74947    104.726        0.0122         0.022      13

VASP's OSZICAR for Ga2O3, on the final 8×4×4 k-mesh:
       N       E                     dE             d eps       ncg     rms          rms(c)
DAV:   1    -0.997614120497E+02   -0.99761E+02   -0.30247E+00  9912   0.237E+01    0.363E+00
DAV:   2    -0.997462202519E+02    0.15192E-01   -0.45329E-01  9901   0.142E+01    0.289E+00
DAV:   3    -0.997534266800E+02   -0.72064E-02   -0.11976E-01  9965   0.482E+00    0.223E+00
DAV:   4    -0.997522765519E+02    0.11501E-02   -0.33390E-02 10845   0.389E+00    0.597E-01
DAV:   5    -0.997512183912E+02    0.10582E-02   -0.89449E-03 10850   0.184E+00    0.139E-01
DAV:   6    -0.997517642636E+02   -0.54587E-03   -0.28336E-03 10056   0.416E-01    0.154E-01
DAV:   7    -0.997512888253E+02    0.47544E-03   -0.20576E-04 10426   0.202E-01    0.132E-01
DAV:   8    -0.997514506837E+02   -0.16186E-03   -0.54677E-05 10429   0.944E-02    0.755E-02
DAV:   9    -0.997514993050E+02   -0.48621E-04   -0.34409E-05  9304   0.106E-01    0.369E-02
DAV:  10    -0.997515338468E+02   -0.34542E-04   -0.81272E-06  7008   0.274E-02    0.173E-02
DAV:  11    -0.997515446837E+02   -0.10837E-04   -0.13811E-06  5772   0.352E-02    0.903E-03
DAV:  12    -0.997515434159E+02    0.12678E-05   -0.79442E-07  5855   0.233E-02
   1 F= -.99751543E+02 E0= -.99751543E+02  d E =-.266798E-24

Cr2O3, as DFT relaxed it:
R-3c; a 4.989, b 4.989, c 13.483, α 90.0, β 90.0, γ 120.0
Cr 12c 0.667 0.333 0.183
O 18e 0.968 0.635 0.083
Cr has 6 O at 1.97–2.02 Å.

The relaxation of Cr2O3 on the coarser k-mesh, printed by the script:
step   energy/eV  volume/Å³  force/(eV/Å)  pressure/GPa  cycles
   1  -125.20047     97.731         0.041        -2.183      20
   2  -125.20752     96.862         0.002         0.048      12

VASP's OSZICAR for Cr2O3, on the final 6×6×5 k-mesh:
       N       E                     dE             d eps       ncg     rms          rms(c)
DAV:   1     0.262014590290E+04    0.26201E+04   -0.46085E+04 17496   0.254E+03
DAV:   2     0.313945254536E+03   -0.23062E+04   -0.22123E+04 18536   0.123E+03
DAV:   3    -0.112412823121E+03   -0.42636E+03   -0.38889E+03 26088   0.647E+02
DAV:   4    -0.176293070369E+03   -0.63880E+02   -0.58366E+02 27296   0.270E+02
DAV:   5    -0.183429875734E+03   -0.71368E+01   -0.67294E+01 27408   0.871E+01
DAV:   6    -0.184314803498E+03   -0.88493E+00   -0.83574E+00 27376   0.275E+01    0.397E+01
DAV:   7    -0.126595461738E+03    0.57719E+02   -0.48602E+01 23544   0.126E+02    0.211E+01
DAV:   8    -0.124658445847E+03    0.19370E+01   -0.32860E+01 26400   0.821E+01    0.165E+01
DAV:   9    -0.124946204888E+03   -0.28776E+00   -0.22139E+00 26336   0.337E+01    0.139E+01
DAV:  10    -0.124740720244E+03    0.20548E+00   -0.32015E+00 27744   0.235E+01    0.843E+00
DAV:  11    -0.125186713879E+03   -0.44599E+00   -0.60008E-01 27104   0.147E+01    0.193E+00
DAV:  12    -0.125204193549E+03   -0.17480E-01   -0.23682E-01 28160   0.803E+00    0.713E-01
DAV:  13    -0.125205159195E+03   -0.96565E-03   -0.14523E-02 26944   0.229E+00    0.452E-01
DAV:  14    -0.125206910814E+03   -0.17516E-02   -0.21843E-03 28128   0.757E-01    0.130E-01
DAV:  15    -0.125207086922E+03   -0.17611E-03   -0.14173E-04 27360   0.201E-01    0.573E-02
DAV:  16    -0.125207090266E+03   -0.33440E-05   -0.12172E-04 25680   0.265E-01    0.486E-02
DAV:  17    -0.125207101781E+03   -0.11515E-04   -0.12713E-05 16480   0.654E-02    0.246E-02
DAV:  18    -0.125207115365E+03   -0.13584E-04   -0.15745E-05 15416   0.545E-02    0.749E-03
DAV:  19    -0.125207118925E+03   -0.35599E-05   -0.43018E-06 10856   0.344E-02    0.618E-03
DAV:  20    -0.125207115855E+03    0.30704E-05   -0.72442E-07  9680   0.230E-02    0.475E-03
DAV:  21    -0.125207114500E+03    0.13543E-05   -0.90516E-07  9680   0.215E-02
   1 F= -.12520711E+03 E0= -.12520711E+03  d E =-.150362E-13  mag=    12.0000

Al2AgBr5O, as DFT relaxed it:
P-1; a 7.201, b 8.827, c 9.240, α 65.5, β 84.6, γ 73.4
Al 2i 0.972 0.643 0.524
Al 2i 0.785 0.711 0.188
Ag 2i 0.261 0.852 0.125
Br 2i 0.587 0.569 0.149
Br 2i 0.182 0.813 0.431
Br 2i 0.004 0.768 0.984
Br 2i 0.386 0.028 0.804
Br 2i 0.272 0.268 0.336
O 2i 0.908 0.585 0.373
Al has 4 Br/O at 1.76–2.32 Å; Ag has 6 Br at 2.73–3.23 Å.

The relaxation of Al2AgBr5O on the coarser k-mesh, printed by the script:
step   energy/eV  volume/Å³  force/(eV/Å)  pressure/GPa  cycles
   1  -232.68269    514.371        0.1196         0.413      12
   2  -232.67597    504.146        0.1195         0.675      10
   3  -232.70169    512.149        0.0243         0.023      12
   4  -232.70783    511.399        0.0416        -0.072      13
   5   -232.7093    512.067        0.0173        -0.016      11
   6  -232.70916    512.953        0.0488         0.067      11
   7  -232.71074    512.008        0.0296         0.057      12
   8  -232.71092     511.83        0.0208        -0.028      11
   9  -232.71123    511.867        0.0054         0.008      11

VASP's OSZICAR for Al2AgBr5O, on the final 4×3×3 k-mesh:
       N       E                     dE             d eps       ncg     rms          rms(c)
DAV:   1    -0.232743255984E+03   -0.23274E+03   -0.36191E+00  4720   0.104E+01    0.312E+00
DAV:   2    -0.232714581867E+03    0.28674E-01   -0.20038E-01  5720   0.546E+00    0.246E+00
DAV:   3    -0.232715547324E+03   -0.96546E-03   -0.11942E-01  5184   0.284E+00    0.559E-01
DAV:   4    -0.232712240216E+03    0.33071E-02   -0.41728E-02  5280   0.269E+00    0.556E-01
DAV:   5    -0.232712673001E+03   -0.43279E-03   -0.59844E-03  5320   0.368E-01    0.146E-01
DAV:   6    -0.232712488276E+03    0.18472E-03   -0.14821E-03  5400   0.628E-01    0.611E-02
DAV:   7    -0.232712584338E+03   -0.96062E-04   -0.55120E-04  5184   0.938E-02    0.506E-02
DAV:   8    -0.232712568694E+03    0.15644E-04   -0.31285E-05  4456   0.107E-01    0.289E-02
DAV:   9    -0.232712592611E+03   -0.23917E-04   -0.71900E-05  4672   0.969E-02    0.149E-02
DAV:  10    -0.232712583675E+03    0.89350E-05   -0.56344E-06  2488   0.381E-02    0.390E-03
DAV:  11    -0.232712584218E+03   -0.54266E-06   -0.53117E-06  2432   0.163E-02
   1 F= -.23271258E+03 E0= -.23271258E+03  d E =-.113659E-43

AlAgBr4, as DFT relaxed it:
Pnma; a 13.842, b 7.975, c 6.585, α 90.0, β 90.0, γ 90.0
Al 4c 0.660 0.250 0.619
Ag 4c 0.678 0.750 0.607
Br 4c 0.857 0.750 0.770
Br 4c 0.677 0.750 0.200
Br 8d 0.918 0.520 0.256
Al has 4 Br at 2.31 Å; Ag has 4 Br at 2.68–2.71 Å.

The relaxation of AlAgBr4 on the coarser k-mesh, printed by the script:
step   energy/eV  volume/Å³  force/(eV/Å)  pressure/GPa  cycles
   1  -334.73597    719.468        0.1269         0.512      10
   2  -334.73747    733.943        0.1235         0.204      15
   3  -334.75131    726.867        0.0093         0.025      11

VASP's OSZICAR for AlAgBr4, on the final 4×3×2 k-mesh:
       N       E                     dE             d eps       ncg     rms          rms(c)
DAV:   1    -0.334890667415E+03   -0.33489E+03   -0.54868E+00  3944   0.120E+01    0.325E+00
DAV:   2    -0.334796350714E+03    0.94317E-01   -0.42103E-01  4968   0.834E+00    0.255E+00
DAV:   3    -0.334806184547E+03   -0.98338E-02   -0.24060E-01  4704   0.304E+00    0.146E+00
DAV:   4    -0.334806091589E+03    0.92958E-04   -0.92945E-02  4768   0.428E+00    0.797E-01
DAV:   5    -0.334803664154E+03    0.24274E-02   -0.26675E-02  4788   0.221E+00    0.489E-01
DAV:   6    -0.334803252159E+03    0.41199E-03   -0.21501E-03  4240   0.206E-01    0.559E-02
DAV:   7    -0.334803324999E+03   -0.72839E-04   -0.16972E-04  5032   0.832E-02    0.306E-02
DAV:   8    -0.334803316867E+03    0.81318E-05   -0.20583E-05  3056   0.839E-02    0.151E-02
DAV:   9    -0.334803321393E+03   -0.45256E-05   -0.10115E-05  2408   0.391E-02
   1 F= -.33480332E+03 E0= -.33480332E+03  d E =-.714522E-44

GaAgBr4, as DFT relaxed it:
P212121; a 6.582, b 8.027, c 13.799, α 90.0, β 90.0, γ 90.0
Ga 4a 0.885 0.499 0.910
Ag 4a 0.394 0.502 0.074
Br 4a 0.745 0.730 0.831
Br 4a 0.245 0.233 0.169
Br 4a 0.739 0.001 0.107
Br 4a 0.301 0.000 0.925
Ga has 4 Br at 2.34–2.35 Å; Ag has 4 Br at 2.68–2.71 Å.

The relaxation of GaAgBr4 on the coarser k-mesh, printed by the script:
step   energy/eV  volume/Å³  force/(eV/Å)  pressure/GPa  cycles
   1  -346.66039    717.547        0.1293         0.567      19
   2  -346.66902    731.988        0.1237         0.253      17
   3   -346.6804    729.052         0.013         0.002      14

VASP's OSZICAR for GaAgBr4, on the final 4×3×2 k-mesh:
       N       E                     dE             d eps       ncg     rms          rms(c)
DAV:   1    -0.346853866779E+03   -0.34685E+03   -0.66195E+00  5064   0.146E+01    0.528E+00
DAV:   2    -0.346722641050E+03    0.13123E+00   -0.59279E-01  5400   0.104E+01    0.327E+00
DAV:   3    -0.346746432626E+03   -0.23792E-01   -0.35318E-01  6272   0.374E+00    0.270E+00
DAV:   4    -0.346747407610E+03   -0.97498E-03   -0.31003E-02  6224   0.740E-01    0.257E+00
DAV:   5    -0.346746938220E+03    0.46939E-03   -0.34281E-02  6560   0.182E+00    0.189E+00
DAV:   6    -0.346745523383E+03    0.14148E-02   -0.26259E-02  6280   0.113E+00    0.684E-01
DAV:   7    -0.346739194228E+03    0.63292E-02   -0.13908E-02  5320   0.555E-01    0.127E+00
DAV:   8    -0.346740347499E+03   -0.11533E-02   -0.25162E-03  5776   0.299E-01    0.155E+00
DAV:   9    -0.346739574574E+03    0.77292E-03   -0.65959E-04  6248   0.171E-01    0.129E+00
DAV:  10    -0.346738593155E+03    0.98142E-03   -0.15933E-03  6456   0.264E-01    0.740E-01
DAV:  11    -0.346738535136E+03    0.58019E-04   -0.30319E-04  5232   0.883E-02    0.623E-01
DAV:  12    -0.346738169258E+03    0.36588E-03   -0.76739E-05  5304   0.928E-02    0.350E-01
DAV:  13    -0.346738015747E+03    0.15351E-03   -0.22611E-05  3304   0.345E-02    0.204E-01
DAV:  14    -0.346737951516E+03    0.64231E-04   -0.19458E-05  3296   0.249E-02    0.135E-01
DAV:  15    -0.346737860827E+03    0.90690E-04   -0.10185E-05  2896   0.308E-02    0.506E-02
DAV:  16    -0.346737817805E+03    0.43022E-04   -0.81066E-06  2960   0.269E-02    0.142E-02
DAV:  17    -0.346737801346E+03    0.16459E-04   -0.58085E-06  2880   0.122E-02    0.581E-03
DAV:  18    -0.346737795634E+03    0.57115E-05   -0.29665E-06  2856   0.145E-02
   1 F= -.34673780E+03 E0= -.34673780E+03  d E =-.536752E-34

AlBr3, as DFT relaxed it:
C2/m; a 6.329, b 10.957, c 6.544, α 90.0, β 108.2, γ 90.0
Al 4g 0.500 0.333 0.000
Br 4i 0.219 0.000 0.233
Br 8j 0.249 0.177 0.770
Al has 6 Br at 2.50 Å.

The relaxation of AlBr3 on the coarser k-mesh, printed by the script:
step   energy/eV  volume/Å³  force/(eV/Å)  pressure/GPa  cycles
   1  -101.70436    227.678        0.0432        -0.844      10
   2  -101.72201    223.145        0.0426          -0.6      10
   3  -101.73638    215.376        0.0068        -0.054      10
   4  -101.73674    215.507        0.0036         0.015       8

VASP's OSZICAR for AlBr3, on the final 5×5×4 k-mesh:
       N       E                     dE             d eps       ncg     rms          rms(c)
DAV:   1    -0.101777571130E+03   -0.10178E+03   -0.12363E+00  2672   0.642E+00    0.168E+00
DAV:   2    -0.101739798156E+03    0.37773E-01   -0.97469E-02  3136   0.142E+00    0.131E+00
DAV:   3    -0.101738130816E+03    0.16673E-02   -0.43994E-02  3176   0.845E-01    0.860E-01
DAV:   4    -0.101738535481E+03   -0.40467E-03   -0.55895E-03  3176   0.369E-01    0.791E-02
DAV:   5    -0.101738261193E+03    0.27429E-03   -0.70641E-04  3088   0.144E-01    0.235E-02
DAV:   6    -0.101738294894E+03   -0.33702E-04   -0.11053E-04  3480   0.452E-02    0.676E-02
DAV:   7    -0.101738279887E+03    0.15008E-04   -0.77551E-06  2992   0.118E-02    0.319E-02
DAV:   8    -0.101738278153E+03    0.17336E-05   -0.66463E-07  2080   0.403E-03
   1 F= -.10173828E+03 E0= -.10173828E+03  d E =-.648085E-19
